# Thermal expansion and heat capacity: Ba4SnW3O14, polymorph S3

The nominal charges in Ba4SnW3O14 are Ba +2, Sn +2, W +6 and O -2.

Thermal expansion and heat capacity of polymorph S3, from harmonic phonons in the learned potential
| At 300 K | Value | Error bar | The bar covers |
| --- | --- | --- | --- |
| Volume expansion, first order (10⁻⁶/K) | 49.7 | ±10.1 | supercell, mesh and strain; the two theories |
| Volume expansion, quasi-harmonic over volume (10⁻⁶/K) | 59.7 | ±10.1 | the two theories; the fit's range |
| Grüneisen parameter, αBV/Cv | 1.24 | ±0.25 | supercell, mesh and strain; the two theories |
| Cp (J/(K mol of atoms)) | 20.06 | ±0.16 | supercell, mesh and strain; the expansion's bar |
| Vibrational entropy (J/(K mol of atoms)) | 24.77 | ±0.01 | supercell, mesh and strain |
| Static bulk modulus (GPa) | 53.6 | ±0.3 | supercell, mesh and strain |
| Bulk modulus, quasi-harmonic over volume (GPa) | 48.6 | ±0.3 | the fit's range |
| Cp (J/(g K)) | 0.306 | ±0.002 | supercell, mesh and strain; the expansion's bar |
| Debye temperature of the hot limit, from the mean square frequency (K) | 758 | not calculated | nothing |

Linear expansion of S3 at 300 K, to first order (10⁻⁶/K)
| Run | Along a | Along b | Along c | Least principal value | Middle | Greatest |
| --- | --- | --- | --- | --- | --- | --- |
| Main | 33.3 | 5.5 | 8.1 | 5.5 | 8.0 | 36.2 |
| Repeated with other settings | 35.1 | 4.2 | 9.5 | 4.2 | 9.5 | 37.7 |

Against temperature
| T (K) | Volume expansion, first order (10⁻⁶/K) | Volume expansion, quasi-harmonic over volume (10⁻⁶/K) | Cp, first order (J/(g K)) | Bulk modulus, quasi-harmonic over volume (GPa) |
| --- | --- | --- | --- | --- |
| 100 | 36.5 | 40.4 | 0.159 | 52.4 |
| 200 | 46.5 | 53.3 | 0.254 | 50.6 |
| 300 | 49.7 | 59.7 | 0.306 | 48.6 |
| 400 | 51.1 | 64.6 | 0.336 | 46.5 |
| 600 | 52.2 | 74.3 | 0.366 | 42.2 |

Sources of the error bar on the first-order volume expansion of S3, added in quadrature
| Source | Arithmetic | Change (10⁻⁶/K) |
| --- | --- | --- |
| supercell, mesh and strain | 51.37 − 49.72 | 1.65 |
| the two theories | 59.69 − 49.72 | 9.97 |

Limits and warnings
No bar covers anharmonicity beyond the quasi-harmonic level or the functional's error.
With the force constants interpolated between the supercell's own wave vectors, S3 has imaginary modes down to 0.60i THz, which are left out of any sum that meets them. At q = (−1/6, 0, 1/6) in the conventional cell's reciprocal axes, interpolation gives 0.60i THz, and a supercell that holds that wave vector gives 0.41 THz. So that mode is an artefact of the interpolation. False softness tends to overstate the atoms' thermal motion, and makes other values that hang on the lowest modes less sure.
For Ba in S3 44% of the rms force isn't harmonic at 600 K, so that element's motion is rough from there.
No separate long-range electric term is added to the phonons, so the splitting of longitudinal from transverse optical modes is missing at Γ and rough near it.
Values above room temperature assume that the phase survives.

Wall time and hardware
The relaxation and the phonons at rest, under strain and at each volume, with their tests, in the learned potential, for S3 (44 atoms in the cell): 399 s on one H100 and 20 CPU cores, both shared with up to five other calculations.
